# Adsorption in HSE06 for F1-1: SrNb5Pt3

Its self-consistent runs, the preliminary ones and those for corrections included. Energies and band edges depend on the cutoff and k-points, and different programs and functionals share no zero. A gap that is reported also takes in k-points off these meshes
| Program | Functional | Cutoff (eV) | Cell | Å³/atom | k-points | Energy (eV) | Band edges on its mesh (eV) | Pressure (GPa) | Largest force (eV/Å) |
| --- | --- | --- | --- | --- | --- | --- | --- | --- | --- |
| Our DFT code | r2scan+rvv10 | 500 | Sr4Nb20Pt12 | 18.642 | 10 | −255880.29080 |  | −0.309 | 0.0443 |
| Our DFT code | r2scan+rvv10 | 500 | Sr4Nb20Pt12 | 18.615 | 31 | −255880.24262 |  | −0.001 | 0.0046 |
| Our DFT code | r2scan+rvv10 | 500 | Sr4Nb20Pt12 | 18.615 | 82 | −255880.25537 |  | −0.016 | 0.0452 |
| Our DFT code | r2scan+rvv10 | 500 | Sr4Pt12Nb20 | 36.973 | 20 | −255875.11231 |  | −0.919 | 0.4568 |
| Our DFT code | r2scan+rvv10 | 500 | Sr4Pt12Nb20H1 | 35.974 | 5 | −255891.44845 |  | −0.751 | 0.6148 |
| Our DFT code | r2scan+rvv10 | 500 | Sr4Pt12Nb20 | 36.973 | 5 | −255875.01481 |  | −0.882 | 0.6183 |
| Our DFT code | r2scan+rvv10 | 500 | Sr4Pt12Nb20H1 | 35.974 | 5 | −255891.43485 |  | −0.778 | 0.5986 |
| Our DFT code | r2scan+rvv10 | 500 | Sr4Pt12Nb20 | 36.973 | 5 | −255875.01481 |  | −0.882 | 0.6182 |
| Our DFT code | r2scan+rvv10 | 500 | Sr4Pt12Nb20H1 | 35.974 | 5 | −255890.72799 |  | −0.961 | 0.7957 |
| Our DFT code | r2scan+rvv10 | 500 | Sr4Pt12Nb20H1 | 35.974 | 5 | −255891.30152 |  | −0.841 | 0.6128 |
| Our DFT code | r2scan+rvv10 | 500 | Sr4Pt12Nb20H1 | 35.974 | 5 | −255891.27643 |  | −0.834 | 0.6189 |
| Our DFT code | r2scan+rvv10 | 500 | Sr4Pt12Nb20H1 | 35.974 | 5 | −255891.13224 |  | −0.804 | 0.8393 |
| Our DFT code | r2scan+rvv10 | 500 | Sr4Pt12Nb20H1 | 35.974 | 10 | −255891.50874 |  | −0.848 | 0.4448 |
| Our DFT code | r2scan+rvv10 | 500 | Sr4Pt12Nb20 | 36.973 | 10 | −255875.08808 |  | −0.936 | 0.4659 |
| Our DFT code | r2scan+rvv10 | 500 | Sr4Pt12Nb20H1 | 35.974 | 10 | −255891.48788 |  | −0.924 | 0.4684 |
| Our DFT code | r2scan+rvv10 | 500 | Sr4Pt12Nb20 | 36.973 | 10 | −255875.08812 |  | −0.936 | 0.4659 |
| Our DFT code | r2scan+rvv10 | 500 | Sr4Pt12Nb20H1 | 35.974 | 10 | −255891.39282 |  | −0.923 | 0.4876 |
| Our DFT code | r2scan+rvv10 | 500 | Sr4Pt12Nb20H1 | 35.974 | 22 | −255891.51677 |  | −0.833 | 0.4490 |
| Our DFT code | r2scan+rvv10 | 500 | Sr4Pt12Nb20 | 36.973 | 22 | −255875.11239 |  | −0.916 | 0.4520 |
| Our DFT code | r2scan+rvv10 | 500 | Sr4Pt12Nb20H1 | 35.974 | 22 | −255891.50338 |  | −0.901 | 0.4391 |
| Our DFT code | r2scan+rvv10 | 500 | Sr4Pt12Nb20 | 36.973 | 22 | −255875.11243 |  | −0.916 | 0.4520 |
| Our DFT code | r2scan+rvv10 | 500 | H2 | 975.000 | 1 | −31.80139 | −10.7587 0.1264 | 0.000 | 0.0089 |
| Our DFT code | hse06+d4 | 420 | Sr4Pt12Nb20 | 36.973 | 5 | −255599.73964 |  |  | 0.5028 |
| Our DFT code | hse06+d4 | 420 | Sr4Pt12Nb20H1 | 35.974 | 5 | −255616.21544 |  |  | 0.4834 |
| Our DFT code | r2scan+rvv10 | 500 | Sr4Pt12Nb20H1 | 35.974 | 5 | −255891.45775 |  |  | 0.6112 |
| Our DFT code | r2scan+rvv10 | 500 | Sr4Pt12Nb20H1 | 35.974 | 22 | −255891.51677 |  |  | 0.4490 |
| Our DFT code | r2scan+rvv10 | 500 | Sr4Pt12Nb20 | 36.973 | 5 | −255875.01481 |  |  | 0.6183 |
| Our DFT code | r2scan+rvv10 | 500 | Sr4Pt12Nb20 | 36.973 | 22 | −255875.11239 |  |  | 0.4520 |
| Our DFT code | hse06+d4 | 420 | Sr4Pt12Nb20H1 | 35.974 | 5 | −255616.06691 |  |  | 0.4941 |
| Our DFT code | r2scan+rvv10 | 500 | Sr4Pt12Nb20H1 | 35.974 | 5 | −255891.31027 |  |  | 0.6130 |
| Our DFT code | r2scan+rvv10 | 500 | Sr4Pt12Nb20H1 | 35.974 | 22 | −255891.41361 |  |  | 0.4622 |
| Our DFT code | hse06+d4 | 420 | H2 | 975.000 | 1 | −31.79663 | −11.5705 −0.0797 |  | 0.1289 |

Further known sources of error: the slab's atoms that were held still.
